# Phonons of AuF2 in DFT: Dy3Au4F13

Calculated with VASP (r²SCAN+rVV10) and phonopy.

## The displacements

| Run | Atom | Displacement (Å) | Energy above the undisplaced cell (meV) | Restoring force over displacement (eV/Å²) | Electronic steps |
| --- | --- | --- | --- | --- | --- |
| 1 | F 1 | 0.0200 0.0000 0.0000 | 3.43 | 9.746 | 9 |
| 2 | F 1 | 0.0000 0.0200 0.0000 | 4.44 | 14.933 | 9 |
| 3 | F 1 | 0.0000 0.0000 0.0200 | 2.10 | 3.103 | 9 |
| 4 | F 33 | 0.0200 0.0000 0.0000 | 3.01 | 8.037 | 9 |
| 5 | F 33 | 0.0000 0.0200 0.0000 | 3.78 | 10.816 | 9 |
| 6 | F 33 | 0.0000 0.0000 0.0200 | 3.08 | 7.995 | 9 |
| 7 | Au 65 | 0.0200 0.0000 0.0000 | 5.89 | 22.139 | 9 |
| 8 | Au 65 | 0.0000 0.0200 0.0000 | 7.52 | 30.415 | 9 |
| 9 | Au 65 | 0.0000 0.0000 0.0200 | 5.53 | 20.553 | 9 |
| 10 | F 1 | −0.0200 0.0000 0.0000 | 3.34 | 9.446 | 9 |
| 11 | F 1 | 0.0000 −0.0200 0.0000 | 4.26 | 13.859 | 9 |
| 12 | F 1 | 0.0000 0.0000 −0.0200 | 2.08 | 3.011 | 9 |
| 13 | F 33 | −0.0200 0.0000 0.0000 | 3.19 | 8.251 | 10 |
| 14 | F 33 | 0.0000 −0.0200 0.0000 | 3.63 | 11.485 | 10 |
| 15 | F 33 | 0.0000 0.0000 −0.0200 | 3.01 | 7.641 | 9 |
| 16 | Au 65 | −0.0200 0.0000 0.0000 | 5.92 | 22.099 | 9 |
| 17 | Au 65 | 0.0000 −0.0200 0.0000 | 7.63 | 30.573 | 9 |
| 18 | Au 65 | 0.0000 0.0000 −0.0200 | 5.65 | 20.583 | 9 |

## The run that the report quotes

```
DAV:   3    -0.186049815435E+04   -0.19811E-01   -0.26632E-01  9160   0.267E+00    0.344E+00
DAV:   4    -0.186049901322E+04   -0.85887E-03   -0.20883E-02  9232   0.116E+00    0.908E-01
DAV:   5    -0.186049860656E+04    0.40666E-03   -0.47762E-03  9480   0.371E-01    0.554E-01
DAV:   6    -0.186049840403E+04    0.20254E-03   -0.22841E-03  9584   0.246E-01    0.209E-01
DAV:   7    -0.186049849673E+04   -0.92698E-04   -0.38664E-04  8568   0.146E-01    0.155E-01
DAV:   8    -0.186049851159E+04   -0.14867E-04   -0.49129E-05  7928   0.613E-02    0.477E-02
DAV:   9    -0.186049851366E+04   -0.20635E-05   -0.16526E-05  4216   0.258E-02
   1 F= -.18604985E+04 E0= -.18604985E+04  d E =-.285719E-14
```

```
  FREE ENERGIE OF THE ION-ELECTRON SYSTEM (eV)
  ---------------------------------------------------
  free  energy   TOTEN  =     -1860.49851366 eV

  energy  without entropy=    -1860.49851366  energy(sigma->0) =    -1860.49851366
 POSITION                                       TOTAL-FORCE (eV/Angst)
 -----------------------------------------------------------------------------------
      1.26600      4.50226      0.92596        -0.000724      0.004910     -0.001429
      5.82569      4.50226      0.92596         0.002547      0.004230     -0.001006
      1.26600      9.06195      0.92596        -0.196758     -0.291993     -0.022899
      5.82569      9.06195      0.92596        -0.003361     -0.002374      0.000201
      2.33726      3.54584      5.09565        -0.000429     -0.001237      0.000714
      6.89695      3.54584      5.09565         0.002230     -0.003212     -0.000045
      2.33726      8.10553      5.09565         0.000051     -0.000293     -0.000978
      6.89695      8.10553      5.09565         0.000050     -0.000519     -0.000561
      2.22242      1.01384     13.43504         0.000678     -0.000292     -0.000983
      6.78211      1.01384     13.43504        -0.000433      0.001234     -0.000093
      2.22242      5.57353     13.43504        -0.000723      0.001892      0.000477
      6.78211      5.57353     13.43504        -0.001376      0.001722      0.000477
      3.54584      2.33726     11.58312        -0.000964     -0.000009     -0.000277
      8.10553      2.33726     11.58312        -0.001115      0.000180     -0.000158
      3.54584      6.89695     11.58312        -0.001565      0.000856      0.000063
      8.10553      6.89695     11.58312        -0.001084      0.000383      0.000015
      1.01384      2.22242      3.24374         0.000352     -0.000343     -0.002943
      5.57353      2.22242      3.24374         0.001045     -0.001605      0.001142
      1.01384      6.78211      3.24374         0.001935      0.001136     -0.000866
      5.57353      6.78211      3.24374         0.000648      0.003484     -0.001290
      3.29368      0.05742      9.26534         0.001366      0.000770      0.000254
      7.85337      0.05742      9.26534         0.001342      0.000747      0.000265
      3.29368      4.61711      9.26534         0.000697     -0.000222      0.000223
      7.85337      4.61711      9.26534         0.001043     -0.000097      0.000350
      4.50226      1.26600     15.75282        -0.001685     -0.002770     -0.000215
      9.06195      1.26600     15.75282        -0.002617     -0.003817     -0.001360
      4.50226      5.82569     15.75282        -0.000349     -0.000148      0.000016
      9.06195      5.82569     15.75282         0.000404     -0.000037     -0.000056
      0.05742      3.29368      7.41343         0.000013      0.000916      0.000489
      4.61711      3.29368      7.41343        -0.000714      0.000129      0.001132
      0.05742      7.85337      7.41343         0.001588      0.002513     -0.000500
      4.61711      7.85337      7.41343         0.000456      0.001942     -0.000203
      3.66292      3.00589      1.24644        -0.110912     -0.193673      0.009311
      8.22260      3.00589      1.24644         0.003312     -0.007140     -0.001705
      3.66292      7.56557      1.24644         0.002198     -0.000045     -0.002569
      8.22260      7.56557      1.24644         0.007720     -0.001886     -0.000643
      3.83364      1.38308      5.41613         0.006823      0.002209     -0.003525
      8.39333      1.38308      5.41613         0.007455      0.002303     -0.002221
      3.83364      5.94276      5.41613         0.003904      0.005831     -0.000702
      8.39333      5.94276      5.41613         0.006097      0.004616     -0.001498
      0.72604      3.17661     13.75552        -0.008576      0.006758     -0.002255
      5.28573      3.17661     13.75552        -0.005858     -0.004122     -0.000921
      0.72604      7.73629     13.75552        -0.005641     -0.004047     -0.000889
      5.28573      7.73629     13.75552        -0.005894     -0.004078     -0.000946
      1.38308      3.83364     11.26264         0.004181      0.005822      0.000730
      5.94276      3.83364     11.26264         0.004205      0.005614      0.000877
      1.38308      8.39333     11.26264         0.003507      0.006584      0.001610
      5.94276      8.39333     11.26264         0.003554      0.006665      0.001725
      3.17661      0.72604      2.92326         0.001419     -0.036607      0.032212
      7.73629      0.72604      2.92326        -0.002435     -0.007833      0.002457
      3.17661      5.28573      2.92326        -0.004403     -0.003366      0.000010
      7.73629      5.28573      2.92326        -0.004378     -0.004481      0.000591
      0.89677      1.55380      9.58582        -0.003841      0.006106     -0.001467
      5.45645      1.55380      9.58582        -0.004154      0.005808     -0.001150
      0.89677      6.11348      9.58582        -0.003736      0.006127     -0.001609
      5.45645      6.11348      9.58582        -0.003489      0.006580     -0.001892
      3.00589      3.66292     15.43233        -0.000828      0.005373      0.000985
      7.56557      3.66292     15.43233        -0.005997      0.003603      0.001312
      3.00589      8.22260     15.43233        -0.007390      0.003631      0.005179
      7.56557      8.22260     15.43233        -0.005727      0.003825      0.002116
      1.55380      0.89677      7.09295         0.004529     -0.005329     -0.000569
      6.11348      0.89677      7.09295         0.004815     -0.005037     -0.000509
      1.55380      5.45645      7.09295         0.006473     -0.003513      0.001816
      6.11348      5.45645      7.09295         0.009448     -0.000883      0.005562
      2.43048      1.44590      1.05323         0.297978      0.613972     -0.068633
      6.99016      1.46590      1.05323        -0.001858      0.007504      0.000748
      2.43048      6.02558      1.05323        -0.004117     -0.017325      0.000739
      6.99016      6.02558      1.05323        -0.003065     -0.004112      0.000356
      0.81394      0.15063      5.22292        -0.002846      0.001953      0.003496
      5.37363      0.15063      5.22292        -0.000956      0.000858      0.003997
      0.81394      4.71032      5.22292        -0.001850     -0.001359      0.000991
      5.37363      4.71032      5.22292        -0.004080     -0.001820     -0.002706
      3.74574      4.40905     13.56231         0.000731     -0.002048      0.004710
      8.30543      4.40905     13.56231         0.004445     -0.000464     -0.000030
      3.74574      8.96874     13.56231         0.002794      0.002179     -0.001956
      8.30543      8.96874     13.56231         0.002125      0.000501      0.000275
      0.15063      0.81394     11.45585         0.000426     -0.002497     -0.001324
      4.71032      0.81394     11.45585        -0.000124     -0.002232     -0.001327
      0.15063      5.37363     11.45585        -0.000044     -0.002094     -0.000775
      4.71032      5.37363     11.45585        -0.000107     -0.002518     -0.000486
      4.40905      3.74574      3.11646        -0.011313     -0.013189     -0.031036
      8.96874      3.74574      3.11646         0.004071     -0.001371     -0.002432
      4.40905      8.30543      3.11646         0.014373     -0.012436      0.013007
      8.96874      8.30543      3.11646        -0.008947     -0.001136      0.008775
      2.12921      3.09379      9.39262         0.000276     -0.001442      0.002085
      6.68889      3.09379      9.39262         0.000257     -0.001049      0.001865
      2.12921      7.65347      9.39262         0.000150     -0.002648      0.001550
      6.68889      7.65347      9.39262        -0.000181     -0.003290      0.001002
      1.46590      2.43048     15.62554         0.020464     -0.069197      0.069221
      6.02558      2.43048     15.62554         0.000322      0.002002      0.000044
      1.46590      6.99016     15.62554         0.000014     -0.009027     -0.007954
      6.02558      6.99016     15.62554         0.001926     -0.001256     -0.002295
      3.09379      2.12921      7.28616        -0.001206      0.002093     -0.000422
      7.65347      2.12921      7.28616        -0.002001      0.001809     -0.000780
      3.09379      6.68889      7.28616        -0.001709     -0.001391     -0.001447
      7.65347      6.68889      7.28616        -0.004877     -0.002465     -0.000643
 -----------------------------------------------------------------------------------
    total drift:                                0.000834     -0.001339      0.000374
```

## Frequencies at the wave vectors that the supercell holds, in THz

(0.000, 0.500, 0.000): 0.90 0.90 1.25 1.25 1.79 1.79 1.86 1.86 2.04 2.04 2.16 2.16 2.38 2.38 2.63 2.63 2.80 2.80 2.85 2.85 3.46 3.46 3.58 3.58 4.59 4.59 4.72 4.72 5.10 5.10 5.50 5.50 5.63 5.63 5.85 5.85 6.15 6.15 6.56 6.56 6.72 6.72 6.92 6.92 7.61 7.61 7.81 7.81 9.50 9.50 10.21 10.21 10.53 10.53 11.06 11.06 14.77 14.77 15.16 15.16 15.37 15.37 15.82 15.82 17.62 17.62 17.71 17.71 18.01 18.01 18.12 18.12

(0.500, 0.500, 0.000): 1.28 1.28 1.48 1.48 1.74 1.74 1.86 1.86 1.95 1.95 2.26 2.26 2.28 2.28 2.34 2.34 2.62 2.62 2.64 2.64 2.82 2.82 3.28 3.28 3.68 3.68 3.92 3.92 5.05 5.05 5.44 5.44 5.57 5.57 5.82 5.82 6.21 6.21 6.33 6.33 7.14 7.14 7.19 7.19 7.74 7.74 7.85 7.85 9.66 9.66 10.28 10.28 10.60 10.60 11.04 11.04 15.09 15.09 15.10 15.10 15.73 15.73 15.75 15.75 17.35 17.35 17.35 17.35 17.76 17.76 17.77 17.77
